# Excerpts of the magnetic runs: Ra2HoIn2I13 (part 1 of 2)

The nominal charges in Ra2HoIn2I13 are Ra +2, Ho +3, In +3 and I -1.

Starting structure, polymorph F1 (state F1-1), as r²SCAN+rVV10 relaxed it
atoms  volume (Å³ an atom)
36     47.152

Our DFT code, linear response in r²SCAN+U, polymorph F1, in a first state, with U in = Ho 4.0 eV, cell repeated 1×1×1
Crystal: 36 atoms, lattice volume = 1697.479 Å³
The response gave no U.

Mean energy of the shell's filled levels (eV), polymorph F1, and the U at which r²SCAN+U meets HSE06: U in + (HSE06 − at U in) / (at U in + 1 − at U in)
element  measured from                      HSE06   at U in  at U in + 1  U (eV)
Ho       the mean of the filled I p levels  -4.876  -4.919   -5.487       3.92

Our DFT code, linear response in r²SCAN+U, polymorph F1, in the lowest state of the search below, with U in = Ho 3.92 eV, cell repeated 1×1×1
Crystal: 36 atoms, lattice volume = 1697.479 Å³
Ho (atom 30 and its equivalents): n₀ = 10.0076, χ₀ = -0.0293 eV⁻¹, χ = -0.0286 eV⁻¹, U = 0.884 eV
Ho (atom 31 and its equivalents): n₀ = 10.0090, χ₀ = -0.0303 eV⁻¹, χ = -0.0294 eV⁻¹, U = 0.938 eV

Mean energy of the shell's filled levels (eV), polymorph F1, and the U at which r²SCAN+U meets HSE06: U in + (HSE06 − at U in) / (at U in + 1 − at U in)
element  measured from                      HSE06   at U in  at U in + 1  U (eV)
Ho       the mean of the filled I p levels  -4.876  -4.767   -5.363       4.1

U by element, polymorph F1. The U used comes from the state before the last search, as the mean over that element's sites, and the last column is how far it moves when recalculated in that search's lowest state
element  U used (eV)  from              change (eV)
Ho       3.92         matched to HSE06  0.18

Occupation-matrix control in r²SCAN+U, polymorph F1, Ho with 10 electrons: 63 of 63 starts converged (its two orbital bases give 63 distinct high-spin fillings), and the lowest 10 are listed.
  
start                                                                          above lowest (eV an ion)  gap (eV)  moments (μB)
↑ z3 xz2 yz2 z(x2-y2) xyz x(x2-3y2) y(3x2-y2), ↓ xz2 z(x2-y2) xyz              0.0000                    2.48      Ho +4.01,+4.01
↑ z3 xz2 yz2 z(x2-y2) xyz x(x2-3y2) y(3x2-y2), ↓ xz2 z(x2-y2) y(3x2-y2)        0.0003                    2.49      Ho +4.01,+4.01
↑ z3 xz2 yz2 z(x2-y2) xyz x(x2-3y2) y(3x2-y2), ↓ z3 xz2 y(3x2-y2)              0.0003                    2.49      Ho +4.01,+4.01
↑ z3 xz2 yz2 z(x2-y2) xyz x(x2-3y2) y(3x2-y2), ↓ yz2 z(x2-y2) x(x2-3y2)        0.0020                    2.48      Ho +4.01,+4.01
↑ z3 xz2 yz2 z(x2-y2) xyz x(x2-3y2) y(3x2-y2), ↓ z3 yz2 x(x2-3y2)              0.0021                    2.48      Ho +4.01,+4.01
↑ x3 y3 z3 x(y2-z2) y(z2-x2) z(x2-y2) xyz, ↓ x(y2-z2) y(z2-x2) z(x2-y2)        0.0228                    2.35      Ho +4.01,+4.00
↑ z3 xz2 yz2 z(x2-y2) xyz x(x2-3y2) y(3x2-y2), ↓ xz2 yz2 z(x2-y2)              0.0228                    2.35      Ho +4.01,+4.00
↑ z3 xz2 yz2 z(x2-y2) xyz x(x2-3y2) y(3x2-y2), ↓ z(x2-y2) x(x2-3y2) y(3x2-y2)  0.0228                    2.35      Ho +4.01,+4.00
↑ x3 y3 z3 x(y2-z2) y(z2-x2) z(x2-y2) xyz, ↓ z3 x(y2-z2) xyz                   0.0791                    2.22      Ho +4.02,+4.02
↑ x3 y3 z3 x(y2-z2) y(z2-x2) z(x2-y2) xyz, ↓ x3 z(x2-y2) xyz                   0.0791                    2.22      Ho +4.02,+4.02

The routes to the ground state at that U, polymorph F1. Each is named for its start, which the run is free to leave. The fillings tried have the nominal charge's count of electrons, or one within an electron of it. Where none of them beat the state that the search began with, an element's lowest filling is that state's
route                          E (eV)         gap (eV)  moments (μB)
lowest of all                  -302356.2062   2.48      Ho +4.01,+4.01
each element's lowest filling  -302356.2062   2.478     Ho +4.01,+4.01
Our code's search              -302354.65702  0.281     Ho -4.01,+2.28
U-ramping                      not converged            none

Unlike fillings after relaxation of the cell and atoms in r²SCAN+U+D4, polymorph F1. The spin orders are calculated on filling 1
state      atoms  volume (Å³ an atom)  space group  E (eV)         gap (eV)  moments (μB)
filling 1  36     48.349               P1           -302359.86063  2.469     Ho +4.01,+4.01
filling 2  36     48.321               P1           -302359.81494  2.35      Ho +4.01,+4.00

The same in HSE06+D4, polymorph F1
state      E (eV)         gap (eV)  moments (μB)
filling 1  -301999.38064  3.15      Ho +4.00,+4.00
filling 2  -301999.37783  3.141     Ho +4.00,+4.00

The primitive cell to which the supercells and wavevectors below refer, and its spins, polymorph F1
a =   2.8114 -11.1135   0.2228  (Å; length 11.466)
b = -11.5044  -0.3522  -0.0327  (Å; length 11.510)
c =   3.6366   3.7327 -13.5682  (Å; length 14.535)
element  fractional position   moment (μB)
Ho       0.9781 0.9804 0.5248  +4.01
Ho       0.4806 0.5370 0.0038  +4.01

Collinear spin orders in r²SCAN+U, polymorph F1, with the occupation matrices held (which in tests changed such energies by up to about a third): the lowest 14 of 19, each against parallel spins in its own supercell (rows of the matrix on the primitive cell)
supercell    spins  above parallel (meV a primitive cell)  gap (eV)
100/010/001  ud     -0.040                                 2.47
100/011/002  uddu   -0.040                                 2.47
110/020/001  uddu   -0.038                                 2.47
101/010/002  uddu   -0.038                                 2.47
200/010/001  uddu   -0.024                                 2.48
101/011/002  uddu   -0.022                                 2.48
100/020/001  uddu   -0.021                                 2.47
101/011/002  uuud   -0.020                                 2.47
100/010/002  uddu   -0.020                                 2.47
100/011/002  uuud   -0.020                                 2.47
101/010/002  uuud   -0.020                                 2.47
100/010/002  uuud   -0.020                                 2.47
100/020/001  uudd   -0.019                                 2.47
200/010/001  uudd   -0.019                                 2.47

The order that is called the lowest from here on, polymorph F1
ud in 100/010/001

Heisenberg fit, E = −Σ J s·s′ over pairs of unit spins within 12.99 Å, polymorph F1: 19 orders, rms energy 0.024 meV, rms miss of an order that is left out 0.002 meV
pair   distance (Å)  pairs a cell  J (meV)  error (meV)
Ho–Ho  8.12–8.12     1             -0.011   0.000
Ho–Ho  8.22–8.22     1             -0.009   0.000
Ho–Ho  11.05–11.05   1             0.000    0.000
Ho–Ho  11.29–11.29   1             0.000    0.000
Ho–Ho  11.36–11.36   1             -0.000   0.000
Ho–Ho  11.46–11.47   3             -0.000   0.000
Ho–Ho  11.51–11.51   2             0.000    0.000
Ho–Ho  12.40–12.40   1             -0.000   0.000
Ho–Ho  12.59–12.59   1             -0.000   0.000

Our DFT code, HSE06, polymorph F1, the lowest order, run in supercell 100/011/002
Crystal: 72 atoms, lattice volume = 3481.127 Å³
Magnetization: 0.0000 μB (616.0000 up, 616.0000 down)
Absolute magnetization: 16.3303 μB (∫|ρ↑−ρ↓|, with the PAW one-centre terms)
E sigma→0 (E₀):  -603979.948873 eV

Our DFT code, HSE06, polymorph F1, a rival (uddu in 100/011/002), run in supercell 100/011/002
Crystal: 72 atoms, lattice volume = 3481.127 Å³
Magnetization: 0.0000 μB (616.0000 up, 616.0000 down)
Absolute magnetization: 16.3301 μB (∫|ρ↑−ρ↓|, with the PAW one-centre terms)
E sigma→0 (E₀):  -603979.948880 eV

That rival above the lowest order, polymorph F1. It is the closest among the orders that fit one supercell with the lowest, kept their moments before the hybrid and differ from it in the fitted pairs' alignments. The hybrid's difference is rounded to a hundredth of a meV
functional  meV a primitive cell
r²SCAN+U    0.000
HSE06       -0.000

No Monte Carlo for polymorph F1, as the fit doesn't determine the couplings: the orders' rms energy is under a tenth of a meV
range of the orders' energies, a spin, over k_B (K): 0.232

The lowest order after its own relaxation in r²SCAN+U+D4, polymorph F1
state         atoms  volume (Å³ an atom)  space group  E (eV)         gap (eV)  moments (μB)
lowest order  36     48.349               P1           -302359.86067  2.471     Ho +4.01,-4.01



Our DFT code, the run with spin–orbit coupling, polymorph F1. Fully relativistic potentials give this energy a zero of its own.
  R²SCAN+U gives a shell that isn't half full too little orbital moment, in an f shell by several times, so its orbital and total
  moments here are unreliable
Magnetization: |M| = 7.9000 μB,  M = (-7.9000, -0.0002, +0.0003) μB
E sigma→0 (E₀):  -301609.151326 eV
--- Hubbard shell moments (per corrected site; Tr N in electrons; μ in μ_B) ---
  shell 0 (Ho): Tr N=10.0069  μ_S=(-3.8853, -0.0002, +0.0001)  μ_L=(-1.0669, -0.0034, +0.0009)  μ=(-4.9522, -0.0036, +0.0009)
  shell 1 (Ho): Tr N=10.0086  μ_S=(-3.8841, -0.0001, +0.0002)  μ_L=(-1.0667, -0.0018, +0.0027)  μ=(-4.9508, -0.0019, +0.0029)

Our DFT code, high-frequency dielectric tensor by linear response in HSE06, polymorph F1, and the hybrid's share of exact exchange
  3.511    0.055   -0.013
  0.055    3.595   -0.000
 -0.013   -0.000    3.520
3 / trace = 3 / 10.626 = 0.282
Our DFT code warned that the k-mesh looks too coarse for this response.

On the structure relaxed in r2SCAN+EpsX+D4, polymorph F1 (36 atoms, P1, 47.682 Å³ an atom). The gaps are between the points of a coarse k-mesh, and so are upper limits
method and order                E (eV)         gap (eV)  net moment (μB)  moments (μB)
r2SCAN+EpsX+D4, lowest order    -302345.04901  4.454     0.0              Ho +4.02,-4.02
r2SCAN+EpsX+D4, parallel spins  -302345.04895  4.449     8.0              Ho +4.02,+4.02
HSE06+D4, lowest order          -301999.46726  3.284     0.0              Ho +4.00,-4.00

The lowest order's own cell after that relaxation, and its moments over 0.3 μB, polymorph F1
a =   2.7841 -11.0836   0.2170  (Å; length 11.430)
b = -11.4067  -0.3551  -0.0416  (Å; length 11.412)
c =   3.5966   3.7152 -13.5256  (Å; length 14.480)
element  fractional position   moment (μB)
Ho       0.9774 0.9777 0.5258  +4.02
Ho       0.4802 0.5384 0.0034  -4.02

Starting structure, polymorph F2 (state F2-1), from a relaxation in r²SCAN+rVV10 that didn't meet its tolerances
atoms  volume (Å³ an atom)
36     49.434

Our DFT code, linear response in r²SCAN+U, polymorph F2, in a first state, with U in = Ho 4.0 eV, cell repeated 1×1×1
Crystal: 36 atoms, lattice volume = 1779.620 Å³
The response gave no U.

Mean energy of the shell's filled levels (eV), polymorph F2, and the U at which r²SCAN+U meets HSE06: U in + (HSE06 − at U in) / (at U in + 1 − at U in)
element  measured from                      HSE06   at U in  at U in + 1  U (eV)
Ho       the mean of the filled I p levels  -4.945  -4.918   -5.508       4.04

Our DFT code, linear response in r²SCAN+U, polymorph F2, in the lowest state of the search below, with U in = Ho 4.04 eV, cell repeated 1×1×1
Crystal: 36 atoms, lattice volume = 1779.620 Å³
Ho (atom 30 and its equivalents): n₀ = 10.0063, χ₀ = -0.0288 eV⁻¹, χ = -0.0281 eV⁻¹, U = 0.843 eV
Ho (atom 31 and its equivalents): n₀ = 10.0066, χ₀ = -0.0293 eV⁻¹, χ = -0.0286 eV⁻¹, U = 0.871 eV

Mean energy of the shell's filled levels (eV), polymorph F2, and the U at which r²SCAN+U meets HSE06: U in + (HSE06 − at U in) / (at U in + 1 − at U in)
element  measured from                      HSE06   at U in  at U in + 1  U (eV)
Ho       the mean of the filled I p levels  -4.945  -4.908   -5.504       4.1

U by element, polymorph F2. The U used comes from the state before the last search, as the mean over that element's sites, and the last column is how far it moves when recalculated in that search's lowest state
element  U used (eV)  from              change (eV)
Ho       4.04         matched to HSE06  0.06

Occupation-matrix control in r²SCAN+U, polymorph F2, Ho with 10 electrons: 63 of 63 starts converged (its two orbital bases give 63 distinct high-spin fillings), and the lowest 10 are listed.
  
start                                                                          above lowest (eV an ion)  gap (eV)  moments (μB)
↑ z3 xz2 yz2 z(x2-y2) xyz x(x2-3y2) y(3x2-y2), ↓ xz2 x(x2-3y2) y(3x2-y2)       0.0000                    2.43      Ho +4.01,+4.01
↑ z3 xz2 yz2 z(x2-y2) xyz x(x2-3y2) y(3x2-y2), ↓ yz2 x(x2-3y2) y(3x2-y2)       0.0000                    2.43      Ho +4.01,+4.01
↑ z3 xz2 yz2 z(x2-y2) xyz x(x2-3y2) y(3x2-y2), ↓ yz2 z(x2-y2) x(x2-3y2)        0.0007                    2.44      Ho +4.01,+4.01
↑ z3 xz2 yz2 z(x2-y2) xyz x(x2-3y2) y(3x2-y2), ↓ z3 yz2 x(x2-3y2)              0.0007                    2.44      Ho +4.01,+4.01
↑ z3 xz2 yz2 z(x2-y2) xyz x(x2-3y2) y(3x2-y2), ↓ xz2 z(x2-y2) xyz              0.0012                    2.42      Ho +4.01,+4.01
↑ z3 xz2 yz2 z(x2-y2) xyz x(x2-3y2) y(3x2-y2), ↓ xz2 z(x2-y2) y(3x2-y2)        0.0023                    2.42      Ho +4.01,+4.02
↑ z3 xz2 yz2 z(x2-y2) xyz x(x2-3y2) y(3x2-y2), ↓ z3 xz2 y(3x2-y2)              0.0023                    2.42      Ho +4.01,+4.02
↑ x3 y3 z3 x(y2-z2) y(z2-x2) z(x2-y2) xyz, ↓ x(y2-z2) y(z2-x2) z(x2-y2)        0.0242                    2.30      Ho +4.01,+4.01
↑ z3 xz2 yz2 z(x2-y2) xyz x(x2-3y2) y(3x2-y2), ↓ xz2 yz2 z(x2-y2)              0.0242                    2.30      Ho +4.01,+4.01
↑ z3 xz2 yz2 z(x2-y2) xyz x(x2-3y2) y(3x2-y2), ↓ z(x2-y2) x(x2-3y2) y(3x2-y2)  0.0243                    2.29      Ho +4.01,+4.01

The routes to the ground state at that U, polymorph F2. Each is named for its start, which the run is free to leave. The fillings tried have the nominal charge's count of electrons, or one within an electron of it. Where none of them beat the state that the search began with, an element's lowest filling is that state's
route                          E (eV)         gap (eV)  moments (μB)
lowest of all                  -302355.82942  2.434     Ho +4.01,+4.01
each element's lowest filling  -302355.82942  2.433     Ho +4.01,+4.01
Our code's search              -302353.30222  1.336     Ho +0.01,+4.01
U-ramping                      not converged            none

Unlike fillings after relaxation of the cell and atoms in r²SCAN+U+D4, polymorph F2. The spin orders are calculated on filling 1
state                      atoms  volume (Å³ an atom)  space group  E (eV)         gap (eV)  moments (μB)
filling 1                  36     48.238               P1           -302359.78239  2.519     Ho +4.01,+4.02
filling 2 (stopped short)  36     48.526               P1           -302359.70842  2.342     Ho +4.01,+4.01

The primitive cell to which the supercells and wavevectors below refer, and its spins, polymorph F2
a =  11.3795   0.4408  -0.2959  (Å; length 11.392)
b =  -2.8516  11.2728  -0.3918  (Å; length 11.634)
c =  -2.7975  -3.8375  13.6315  (Å; length 14.435)
element  fractional position   moment (μB)
Ho       0.9952 0.0291 0.4766  +4.01
Ho       0.4928 0.5087 0.9909  +4.01

Collinear spin orders in r²SCAN+U, polymorph F2, with the occupation matrices held (which in tests changed such energies by up to about a third): the lowest 14 of 19, each against parallel spins in its own supercell (rows of the matrix on the primitive cell)
supercell    spins  above parallel (meV a primitive cell)  gap (eV)
101/010/002  uudd   -0.044                                 2.52
110/020/001  uudd   -0.044                                 2.52
100/010/001  ud     -0.043                                 2.51
100/011/002  uddu   -0.042                                 2.52
200/010/001  uddu   -0.028                                 2.52
101/011/002  uddu   -0.025                                 2.52
100/010/002  uudd   -0.024                                 2.52
100/020/001  uudd   -0.024                                 2.52
200/010/001  uudd   -0.022                                 2.52
101/010/002  uuud   -0.022                                 2.52
101/011/002  uuud   -0.022                                 2.52
100/011/002  uuud   -0.021                                 2.52
100/010/002  uuud   -0.021                                 2.52
101/011/002  uudd   -0.020                                 2.52

The order that is called the lowest from here on, polymorph F2
ud in 100/010/001
It lies 0.001 meV a primitive cell above uudd in 101/010/002, and is taken because a near-tie goes to the earlier supercell in a fixed list, and to parallel spins.

Heisenberg fit, E = −Σ J s·s′ over pairs of unit spins within 12.94 Å, polymorph F2: 19 orders, rms energy 0.027 meV, rms miss of an order that is left out 0.002 meV
pair   distance (Å)  pairs a cell  J (meV)  error (meV)
Ho–Ho  8.09–8.09     1             -0.012   0.000
Ho–Ho  8.13–8.13     1             -0.009   0.000
Ho–Ho  11.26–11.26   1             -0.000   0.000
Ho–Ho  11.39–11.39   3             -0.000   0.000
Ho–Ho  11.47–11.47   1             0.000    0.000
Ho–Ho  11.63–11.63   2             0.000    0.000
Ho–Ho  11.68–11.68   1             -0.000   0.000
Ho–Ho  11.86–11.86   1             0.000    0.000
Ho–Ho  12.30–12.30   1             -0.000   0.000

Our DFT code, HSE06, polymorph F2, the lowest order, run in supercell 100/011/002
Crystal: 72 atoms, lattice volume = 3473.157 Å³
Magnetization: 0.0000 μB (616.0000 up, 616.0000 down)
Absolute magnetization: 16.3309 μB (∫|ρ↑−ρ↓|, with the PAW one-centre terms)
E sigma→0 (E₀):  -603979.827116 eV

Our DFT code, HSE06, polymorph F2, a rival (uddu in 100/011/002), run in supercell 100/011/002
Crystal: 72 atoms, lattice volume = 3473.157 Å³
Magnetization: 0.0000 μB (616.0000 up, 616.0000 down)
Absolute magnetization: 16.3312 μB (∫|ρ↑−ρ↓|, with the PAW one-centre terms)
E sigma→0 (E₀):  -603979.827117 eV

That rival above the lowest order, polymorph F2. It is the closest among the orders that fit one supercell with the lowest, kept their moments before the hybrid and differ from it in the fitted pairs' alignments. The hybrid's difference is rounded to a hundredth of a meV
functional  meV a primitive cell
r²SCAN+U    0.001
HSE06       -0.000
other orders that lie below that rival in r²SCAN+U and weren't run in HSE06: 2, the nearest within 0.001 meV of the lowest

No Monte Carlo for polymorph F2, as the fit doesn't determine the couplings: the orders' rms energy is under a tenth of a meV
range of the orders' energies, a spin, over k_B (K): 0.254

The lowest order after its own relaxation in r²SCAN+U+D4, polymorph F2
state         atoms  volume (Å³ an atom)  space group  E (eV)         gap (eV)  moments (μB)
lowest order  36     48.238               P1           -302359.78408  2.524     Ho +4.01,-4.02



Our DFT code, the run with spin–orbit coupling, polymorph F2. Fully relativistic potentials give this energy a zero of its own.
  R²SCAN+U gives a shell that isn't half full too little orbital moment, in an f shell by several times, so its orbital and total
  moments here are unreliable
Magnetization: |M| = 0.0005 μB,  M = (-0.0000, -0.0005, -0.0000) μB
E sigma→0 (E₀):  -301609.060371 eV
--- Hubbard shell moments (per corrected site; Tr N in electrons; μ in μ_B) ---
  shell 0 (Ho): Tr N=10.0056  μ_S=(+3.8872, -0.0001, -0.0000)  μ_L=(+1.0616, -0.0007, +0.0001)  μ=(+4.9488, -0.0008, +0.0000)
  shell 1 (Ho): Tr N=10.0038  μ_S=(-3.8883, -0.0001, -0.0000)  μ_L=(-1.0632, -0.0019, -0.0010)  μ=(-4.9515, -0.0020, -0.0010)

Our DFT code, high-frequency dielectric response in HSE06, polymorph F2
The run gave no tensor, so it sets no share of exact exchange, and the final method is HSE06+D4.

On the structure relaxed in HSE06+D4, polymorph F2 (36 atoms, P1, 45.79 Å³ an atom). The gaps are between the points of a coarse k-mesh, and so are upper limits
method and order          E (eV)         gap (eV)  net moment (μB)  moments (μB)
HSE06+D4, lowest order    -301999.5119   3.198     0.0              Ho +4.00,-4.00
HSE06+D4, parallel spins  -301999.51183  3.192     8.0              Ho +4.00,+4.00

The lowest order's own cell after that relaxation, and its moments over 0.3 μB, polymorph F2
a =  10.9652   0.4243  -0.2848  (Å; length 10.977)
b =  -2.7652  11.2806  -0.4098  (Å; length 11.622)
c =  -2.6812  -3.8609  13.4300  (Å; length 14.229)
element  fractional position   moment (μB)
Ho       0.9931 0.0234 0.4731  +4.00
Ho       0.4914 0.5064 0.9863  -4.00

Starting structure, polymorph S10, as r²SCAN+rVV10 relaxed it
atoms  volume (Å³ an atom)
36     49.287

Our DFT code, linear response in r²SCAN+U, polymorph S10, in a first state, with U in = Ho 4.0 eV, cell repeated 1×1×1
Crystal: 36 atoms, lattice volume = 1774.329 Å³
The response gave no U.

Mean energy of the shell's filled levels (eV), polymorph S10, and the U at which r²SCAN+U meets HSE06: U in + (HSE06 − at U in) / (at U in + 1 − at U in)
element  measured from                      HSE06  at U in  at U in + 1  U (eV)
Ho       the mean of the filled I p levels  -4.99  -4.953   -5.542       4.06

Our DFT code, linear response in r²SCAN+U, polymorph S10, in the lowest state of the search below, with U in = Ho 4.06 eV, cell repeated 1×1×1
Crystal: 36 atoms, lattice volume = 1774.329 Å³
Ho (atom 30 and its equivalents): n₀ = 10.0061, χ₀ = -0.0292 eV⁻¹, χ = -0.0284 eV⁻¹, U = 0.862 eV
Ho (atom 31 and its equivalents): n₀ = 10.0064, χ₀ = -0.0293 eV⁻¹, χ = -0.0286 eV⁻¹, U = 0.874 eV

Mean energy of the shell's filled levels (eV), polymorph S10, and the U at which r²SCAN+U meets HSE06: U in + (HSE06 − at U in) / (at U in + 1 − at U in)
element  measured from                      HSE06   at U in  at U in + 1  U (eV)
Ho       the mean of the filled I p levels  -4.982  -4.953   -5.549       4.11

U by element, polymorph S10. The U used comes from the state before the last search, as the mean over that element's sites, and the last column is how far it moves when recalculated in that search's lowest state
element  U used (eV)  from              change (eV)
Ho       4.06         matched to HSE06  0.05

Occupation-matrix control in r²SCAN+U, polymorph S10, Ho with 10 electrons: 63 of 63 starts converged (its two orbital bases give 63 distinct high-spin fillings), and the lowest 10 are listed.
  
start                                                                     above lowest (eV an ion)  gap (eV)  moments (μB)
↑ z3 xz2 yz2 z(x2-y2) xyz x(x2-3y2) y(3x2-y2), ↓ xz2 yz2 xyz              0.0000                    2.42      Ho +4.02,+4.01
↑ z3 xz2 yz2 z(x2-y2) xyz x(x2-3y2) y(3x2-y2), ↓ yz2 x(x2-3y2) y(3x2-y2)  0.0000                    2.42      Ho +4.02,+4.01
↑ z3 xz2 yz2 z(x2-y2) xyz x(x2-3y2) y(3x2-y2), ↓ z3 xz2 yz2               0.0000                    2.42      Ho +4.02,+4.01
↑ z3 xz2 yz2 z(x2-y2) xyz x(x2-3y2) y(3x2-y2), ↓ yz2 z(x2-y2) x(x2-3y2)   0.0011                    2.43      Ho +4.02,+4.01
↑ z3 xz2 yz2 z(x2-y2) xyz x(x2-3y2) y(3x2-y2), ↓ z3 yz2 x(x2-3y2)         0.0011                    2.43      Ho +4.02,+4.01
↑ z3 xz2 yz2 z(x2-y2) xyz x(x2-3y2) y(3x2-y2), ↓ xz2 z(x2-y2) xyz         0.0014                    2.41      Ho +4.02,+4.02
↑ z3 xz2 yz2 z(x2-y2) xyz x(x2-3y2) y(3x2-y2), ↓ xz2 x(x2-3y2) y(3x2-y2)  0.0014                    2.41      Ho +4.02,+4.02
↑ z3 xz2 yz2 z(x2-y2) xyz x(x2-3y2) y(3x2-y2), ↓ z3 xz2 y(3x2-y2)         0.0030                    2.41      Ho +4.02,+4.02
↑ z3 xz2 yz2 z(x2-y2) xyz x(x2-3y2) y(3x2-y2), ↓ xz2 z(x2-y2) y(3x2-y2)   0.0031                    2.41      Ho +4.02,+4.02
↑ x3 y3 z3 x(y2-z2) y(z2-x2) z(x2-y2) xyz, ↓ x(y2-z2) y(z2-x2) z(x2-y2)   0.0252                    2.28      Ho +4.01,+4.01

The routes to the ground state at that U, polymorph S10. Each is named for its start, which the run is free to leave. The fillings tried have the nominal charge's count of electrons, or one within an electron of it. Where none of them beat the state that the search began with, an element's lowest filling is that state's
route                          E (eV)         gap (eV)  moments (μB)
lowest of all                  -302355.83898  2.421     Ho +4.02,+4.01
each element's lowest filling  -302355.83898  2.419     Ho +4.02,+4.01
Our code's search              -302354.29869  0.286     Ho -2.30,+4.01
U-ramping                      not converged            none

Unlike fillings after relaxation of the cell and atoms in r²SCAN+U+D4, polymorph S10. The spin orders are calculated on filling 1
state      atoms  volume (Å³ an atom)  space group  E (eV)         gap (eV)  moments (μB)
filling 1  36     50.133               P1           -302359.42414  2.422     Ho +4.02,+4.02
filling 2  36     50.141               P1           -302359.42375  2.424     Ho +4.02,+4.02

The primitive cell to which the supercells and wavevectors below refer, and its spins, polymorph S10
a =  11.3555   0.1513  -0.0285  (Å; length 11.357)
b =  -3.6066  11.5810  -0.1595  (Å; length 12.131)
c =  -1.7767  -4.1013  13.7307  (Å; length 14.440)
element  fractional position   moment (μB)
Ho       0.9913 0.0711 0.5048  +4.01
Ho       0.5029 0.5195 0.0141  +4.01

Collinear spin orders in r²SCAN+U, polymorph S10, with the occupation matrices held (which in tests changed such energies by up to about a third): the lowest 14 of 19, each against parallel spins in its own supercell (rows of the matrix on the primitive cell)
supercell    spins  above parallel (meV a primitive cell)  gap (eV)
101/010/002  uddu   -0.015                                 2.43
100/010/001  ud     -0.014                                 2.43
110/020/001  uudd   -0.014                                 2.43
100/011/002  uudd   -0.014                                 2.43
101/011/002  uudd   -0.013                                 2.43
200/010/001  uddu   -0.012                                 2.43
100/010/002  uddu   -0.012                                 2.42
100/020/001  uudd   -0.011                                 2.43
101/010/002  uuud   -0.008                                 2.43
101/011/002  uuud   -0.007                                 2.42
100/010/002  uuud   -0.007                                 2.42
100/011/002  uuud   -0.007                                 2.42
100/020/001  uddu   -0.003                                 2.43
101/011/002  uddu   -0.003                                 2.43

The order that is called the lowest from here on, polymorph S10
ud in 100/010/001
It lies 0.000 meV a primitive cell above uddu in 101/010/002, and is taken because a near-tie goes to the earlier supercell in a fixed list, and to parallel spins.

Heisenberg fit, E = −Σ J s·s′ over pairs of unit spins within 13.25 Å, polymorph S10: 19 orders, rms energy 0.009 meV, rms miss of an order that is left out 0.000 meV
pair   distance (Å)  pairs a cell  J (meV)  error (meV)
Ho–Ho  8.28–8.28     1             -0.001   0.000
Ho–Ho  8.43–8.43     1             -0.006   0.000
Ho–Ho  11.06–11.06   1             -0.000   0.000
Ho–Ho  11.19–11.19   1             -0.000   0.000
Ho–Ho  11.36–11.36   2             -0.000   0.000
Ho–Ho  11.69–11.69   1             -0.000   0.000
Ho–Ho  11.75–11.75   1             0.000    0.000
Ho–Ho  11.97–11.97   1             0.000    0.000
Ho–Ho  12.13–12.13   2             0.000    0.000
Ho–Ho  12.96–12.96   1             0.000    0.000

Our DFT code, HSE06, polymorph S10, the lowest order, run in supercell 100/010/001
Crystal: 36 atoms, lattice volume = 1804.800 Å³
Magnetization: 0.0000 μB (308.0000 up, 308.0000 down)
Absolute magnetization: 8.1669 μB (∫|ρ↑−ρ↓|, with the PAW one-centre terms)
E sigma→0 (E₀):  -301989.903904 eV

Our DFT code, HSE06, polymorph S10, a rival (uu in 100/010/001), run in supercell 100/010/001
Crystal: 36 atoms, lattice volume = 1804.800 Å³
Magnetization: 8.0000 μB (312.0000 up, 304.0000 down)
Absolute magnetization: 8.1675 μB (∫|ρ↑−ρ↓|, with the PAW one-centre terms)
E sigma→0 (E₀):  -301989.903901 eV

That rival above the lowest order, polymorph S10. It is the closest among the orders that fit one supercell with the lowest, kept their moments before the hybrid and differ from it in the fitted pairs' alignments. The hybrid's difference is rounded to a hundredth of a meV
functional  meV a primitive cell
r²SCAN+U    0.014
HSE06       0.000
other orders that lie below that rival in r²SCAN+U and weren't run in HSE06: 17, the nearest within 0.000 meV of the lowest

No Monte Carlo for polymorph S10, as the fit doesn't determine the couplings: the orders' rms energy is under a tenth of a meV
range of the orders' energies, a spin, over k_B (K): 0.0862

The lowest order after its own relaxation in r²SCAN+U+D4, polymorph S10
state         atoms  volume (Å³ an atom)  space group  E (eV)         gap (eV)  moments (μB)
lowest order  36     50.133               P1           -302359.42416  2.424     Ho +4.02,-4.02



Our DFT code, the run with spin–orbit coupling, polymorph S10. Fully relativistic potentials give this energy a zero of its own.
  R²SCAN+U gives a shell that isn't half full too little orbital moment, in an f shell by several times, so its orbital and total
  moments here are unreliable
Magnetization: |M| = 0.0009 μB,  M = (+0.0000, -0.0008, +0.0003) μB
E sigma→0 (E₀):  -301608.832078 eV
--- Hubbard shell moments (per corrected site; Tr N in electrons; μ in μ_B) ---
  shell 0 (Ho): Tr N=10.0028  μ_S=(+3.8885, -0.0002, +0.0001)  μ_L=(+1.0612, -0.0019, +0.0012)  μ=(+4.9497, -0.0021, +0.0013)
  shell 1 (Ho): Tr N=10.0043  μ_S=(-3.8872, -0.0001, +0.0002)  μ_L=(-1.0630, -0.0014, +0.0017)  μ=(-4.9503, -0.0016, +0.0019)

Our DFT code, high-frequency dielectric response in HSE06, polymorph S10
The run gave no tensor, so it sets no share of exact exchange, and the final method is HSE06+D4.

On the structure relaxed in HSE06+D4, polymorph S10 (36 atoms, P1, 47.743 Å³ an atom). The gaps are between the points of a coarse k-mesh, and so are upper limits
method and order          E (eV)         gap (eV)  net moment (μB)  moments (μB)
HSE06+D4, lowest order    -301999.10609  3.094     0.0              Ho +4.00,-4.00
HSE06+D4, parallel spins  -301999.10606  3.091     8.0              Ho +4.00,+4.00

The lowest order's own cell after that relaxation, and its moments over 0.3 μB, polymorph S10
a =  10.9389   0.0705  -0.0562  (Å; length 10.939)
b =  -3.5572  11.6525  -0.1218  (Å; length 12.184)
c =  -1.7167  -4.0738  13.5150  (Å; length 14.220)
element  fractional position   moment (μB)
Ho       0.9867 0.0700 0.5037  +4.00
Ho       0.4956 0.5187 0.0125  -4.00

Starting structure, polymorph S15, from a relaxation in r²SCAN+rVV10 that didn't meet its tolerances
atoms  volume (Å³ an atom)
54     47.843

Our DFT code, linear response in r²SCAN+U, polymorph S15, in a first state, with U in = Ho 4.0 eV, cell repeated 1×1×1
Crystal: 54 atoms, lattice volume = 2583.524 Å³
The response gave no U.

Mean energy of the shell's filled levels (eV), polymorph S15, and the U at which r²SCAN+U meets HSE06: U in + (HSE06 − at U in) / (at U in + 1 − at U in)
element  measured from                      HSE06   at U in  at U in + 1  U (eV)
Ho       the mean of the filled I p levels  -4.884  -4.827   -5.421       4.1

Our DFT code, linear response in r²SCAN+U, polymorph S15, in the lowest state of the search below, with U in = Ho 4.1 eV, cell repeated 1×1×1
Crystal: 54 atoms, lattice volume = 2583.524 Å³
Ho (atom 45 and its equivalents): n₀ = 10.0059, χ₀ = -0.0281 eV⁻¹, χ = -0.0275 eV⁻¹, U = 0.791 eV
Ho (atom 46 and its equivalents): n₀ = 10.0068, χ₀ = -0.0286 eV⁻¹, χ = -0.0280 eV⁻¹, U = 0.820 eV
Ho (atom 47 and its equivalents): n₀ = 10.0058, χ₀ = -0.0285 eV⁻¹, χ = -0.0279 eV⁻¹, U = 0.800 eV

Mean energy of the shell's filled levels (eV), polymorph S15, and the U at which r²SCAN+U meets HSE06: U in + (HSE06 − at U in) / (at U in + 1 − at U in)
element  measured from                      HSE06   at U in  at U in + 1  U (eV)
Ho       the mean of the filled I p levels  -4.882  -4.877   -5.471       4.11

U by element, polymorph S15. The U used comes from the state before the last search, as the mean over that element's sites, and the last column is how far it moves when recalculated in that search's lowest state
element  U used (eV)  from              change (eV)
Ho       4.1          matched to HSE06  0.01

Occupation-matrix control in r²SCAN+U, polymorph S15, Ho with 10 electrons: 63 of 63 starts converged (its two orbital bases give 63 distinct high-spin fillings), and the lowest 10 are listed.
  
start                                                                     above lowest (eV an ion)  gap (eV)  moments (μB)
↑ z3 xz2 yz2 z(x2-y2) xyz x(x2-3y2) y(3x2-y2), ↓ yz2 z(x2-y2) xyz         0.0000                    2.47      Ho |m| 4.01 to 4.02
↑ z3 xz2 yz2 z(x2-y2) xyz x(x2-3y2) y(3x2-y2), ↓ z(x2-y2) xyz x(x2-3y2)   0.0000                    2.47      Ho |m| 4.01 to 4.02
↑ z3 xz2 yz2 z(x2-y2) xyz x(x2-3y2) y(3x2-y2), ↓ xyz x(x2-3y2) y(3x2-y2)  0.0000                    2.47      Ho |m| 4.01 to 4.02
↑ z3 xz2 yz2 z(x2-y2) xyz x(x2-3y2) y(3x2-y2), ↓ z(x2-y2) xyz y(3x2-y2)   0.0004                    2.47      Ho |m| 4.01 to 4.02
↑ z3 xz2 yz2 z(x2-y2) xyz x(x2-3y2) y(3x2-y2), ↓ yz2 x(x2-3y2) y(3x2-y2)  0.0004                    2.47      Ho |m| 4.01 to 4.02
↑ z3 xz2 yz2 z(x2-y2) xyz x(x2-3y2) y(3x2-y2), ↓ xz2 x(x2-3y2) y(3x2-y2)  0.0014                    2.44      Ho |m| 4.01 to 4.02
↑ z3 xz2 yz2 z(x2-y2) xyz x(x2-3y2) y(3x2-y2), ↓ xz2 z(x2-y2) y(3x2-y2)   0.0018                    2.46      Ho |m| 4.02 to 4.02
↑ z3 xz2 yz2 z(x2-y2) xyz x(x2-3y2) y(3x2-y2), ↓ z3 xz2 y(3x2-y2)         0.0018                    2.46      Ho |m| 4.02 to 4.02
↑ z3 xz2 yz2 z(x2-y2) xyz x(x2-3y2) y(3x2-y2), ↓ yz2 z(x2-y2) x(x2-3y2)   0.0024                    2.44      Ho |m| 4.02 to 4.02
↑ z3 xz2 yz2 z(x2-y2) xyz x(x2-3y2) y(3x2-y2), ↓ z3 yz2 x(x2-3y2)         0.0024                    2.45      Ho |m| 4.02 to 4.02

The routes to the ground state at that U, polymorph S15. Each is named for its start, which the run is free to leave. The fillings tried have the nominal charge's count of electrons, or one within an electron of it. Where none of them beat the state that the search began with, an element's lowest filling is that state's
route                          E (eV)         gap (eV)  moments (μB)
lowest of all                  -453533.55698  2.468     Ho +4.02,+4.02,+4.01
each element's lowest filling  -453533.55698  2.468     Ho +4.02,+4.02,+4.01
Our code's search              -453532.0011   0.264     Ho +4.02,+2.29,+4.01
U-ramping                      not converged            none

Unlike fillings after relaxation of the cell and atoms in r²SCAN+U+D4, polymorph S15. The spin orders are calculated on filling 1
state      atoms  volume (Å³ an atom)  space group  E (eV)         gap (eV)  moments (μB)
filling 1  54     49.29                P1           -453539.08825  2.41      Ho +4.02,+4.02,+4.02
filling 2  54     49.29                P1           -453539.08743  2.399     Ho +4.02,+4.02,+4.02

The primitive cell to which the supercells and wavevectors below refer, and its spins, polymorph S15
a =  11.4390   0.1163   0.0025  (Å; length 11.440)
b =   3.3358  13.9772   0.0971  (Å; length 14.370)
c =   0.0675   2.1868  16.7028  (Å; length 16.845)
element  fractional position   moment (μB)
Ho       0.9717 0.5218 0.9593  +4.02
Ho       0.2861 0.1830 0.6589  +4.02
Ho       0.6237 0.8049 0.3245  +4.02

Collinear spin orders in r²SCAN+U, polymorph S15, with the occupation matrices held (which in tests changed such energies by up to about a third): the lowest 14 of 32, each against parallel spins in its own supercell (rows of the matrix on the primitive cell)
supercell    spins   above parallel (meV a primitive cell)  gap (eV)
200/010/001  uudddu  -0.039                                 2.41
101/011/002  uuuddd  -0.039                                 2.41
100/010/002  ududud  -0.039                                 2.40
100/020/001  uddduu  -0.039                                 2.40
101/010/002  uuuddd  -0.035                                 2.41
110/020/001  uudddu  -0.035                                 2.41
100/010/001  udd     -0.034                                 2.40
100/011/002  ududud  -0.033                                 2.41
101/010/002  uudddu  -0.029                                 2.41
110/020/001  uuuddd  -0.029                                 2.41
100/010/001  udu     -0.028                                 2.40
100/011/002  uddduu  -0.027                                 2.41
200/010/001  uuuddd  -0.025                                 2.41
101/011/002  uudddu  -0.024                                 2.41

The order that is called the lowest from here on, polymorph S15
udd in 100/010/001
It lies 0.005 meV a primitive cell above uudddu in 200/010/001, and is taken because a near-tie goes to the earlier supercell in a fixed list, and to parallel spins.

Heisenberg fit, E = −Σ J s·s′ over pairs of unit spins within 12.41 Å, polymorph S15: 32 orders, rms energy 0.024 meV, rms miss of an order that is left out 0.000 meV
pair   distance (Å)  pairs a cell  J (meV)  error (meV)
Ho–Ho  7.76–7.76     1             -0.012   0.000
Ho–Ho  8.30–8.30     1             -0.005   0.000
Ho–Ho  8.60–8.60     1             -0.002   0.000
Ho–Ho  11.10–11.10   1             -0.000   0.000
Ho–Ho  11.30–11.30   1             0.000    0.000
Ho–Ho  11.35–11.35   1             -0.000   0.000
Ho–Ho  11.38–11.38   1             0.000    0.000
Ho–Ho  11.44–11.44   3             -0.000   0.000
Ho–Ho  11.49–11.50   2             -0.000   0.000
Ho–Ho  11.68–11.68   1             0.000    0.000
Ho–Ho  12.01–12.01   1             -0.000   0.000
Ho–Ho  12.08–12.08   1             -0.000   0.000
Ho–Ho  12.13–12.13   1             -0.000   0.000
Ho–Ho  12.34–12.34   1             -0.000   0.000

Our DFT code, HSE06, polymorph S15, the lowest order, run in supercell 100/010/002
Crystal: 108 atoms, lattice volume = 5323.292 Å³
Magnetization: -8.0000 μB (920.0000 up, 928.0000 down)
Absolute magnetization: 24.5117 μB (∫|ρ↑−ρ↓|, with the PAW one-centre terms)
E sigma→0 (E₀):  -905969.033686 eV

Our DFT code, HSE06, polymorph S15, a rival (ududud in 100/010/002), run in supercell 100/010/002
Crystal: 108 atoms, lattice volume = 5323.292 Å³
Magnetization: 0.0000 μB (924.0000 up, 924.0000 down)
Absolute magnetization: 24.5113 μB (∫|ρ↑−ρ↓|, with the PAW one-centre terms)
E sigma→0 (E₀):  -905969.033675 eV

That rival above the lowest order, polymorph S15. It is the closest among the orders that fit one supercell with the lowest, kept their moments before the hybrid and differ from it in the fitted pairs' alignments. The hybrid's difference is rounded to a hundredth of a meV
functional  meV a primitive cell
r²SCAN+U    -0.004
HSE06       0.010
other orders that lie below that rival in r²SCAN+U and weren't run in HSE06: 2, the nearest within 0.005 meV of the lowest

No Monte Carlo for polymorph S15, as the fit doesn't determine the couplings: the orders' rms energy is under a tenth of a meV
range of the orders' energies, a spin, over k_B (K): 0.152

The lowest order after its own relaxation in r²SCAN+U+D4, polymorph S15
state         atoms  volume (Å³ an atom)  space group  E (eV)         gap (eV)  moments (μB)
lowest order  54     49.29                P1           -453539.08829  2.412     Ho +4.02,-4.02,-4.02



Our DFT code, the run with spin–orbit coupling, polymorph S15. Fully relativistic potentials give this energy a zero of its own.
  R²SCAN+U gives a shell that isn't half full too little orbital moment, in an f shell by several times, so its orbital and total
  moments here are unreliable
Magnetization: |M| = 3.9503 μB,  M = (-3.9503, -0.0004, +0.0001) μB
E sigma→0 (E₀):  -452413.136402 eV
--- Hubbard shell moments (per corrected site; Tr N in electrons; μ in μ_B) ---
  shell 0 (Ho): Tr N=10.0052  μ_S=(-3.8870, -0.0001, +0.0001)  μ_L=(-1.0660, -0.0003, +0.0019)  μ=(-4.9531, -0.0004, +0.0021)
  shell 1 (Ho): Tr N=10.0046  μ_S=(-3.8872, -0.0003, +0.0000)  μ_L=(-1.0647, -0.0028, +0.0003)  μ=(-4.9519, -0.0030, +0.0003)
  shell 2 (Ho): Tr N=10.0044  μ_S=(+3.8871, +0.0001, -0.0001)  μ_L=(+1.0639, +0.0015, -0.0005)  μ=(+4.9511, +0.0016, -0.0005)

Our DFT code, high-frequency dielectric tensor by linear response in HSE06, polymorph S15, and the hybrid's share of exact exchange
  3.314    0.079   -0.018
  0.079    3.408   -0.019
 -0.018   -0.019    3.494
3 / trace = 3 / 10.216 = 0.294
Our DFT code warned that the k-mesh looks too coarse for this response.

On the structure relaxed in r2SCAN+EpsX+D4, polymorph S15 (54 atoms, P1, 48.47 Å³ an atom). The gaps are between the points of a coarse k-mesh, and so are upper limits
method and order                E (eV)         gap (eV)  net moment (μB)  moments (μB)
r2SCAN+EpsX+D4, lowest order    -453516.11311  4.433     -4.0             Ho +4.02,-4.02,-4.02
r2SCAN+EpsX+D4, parallel spins  -453516.1131   4.426     12.0             Ho +4.02,+4.02,+4.02
HSE06+D4, lowest order          -452998.64062  3.198     -4.0             Ho +4.00,-4.00,-4.00
